# More states and competing phases in DFT: YScAl16Hg2O28

DFT here is VASP in r²SCAN+rVV10.

S6, as DFT relaxed it:
P1; a 7.305, b 7.391, c 9.817, α 78.6, β 86.0, γ 81.7
Y 0.972 0.770 0.516
Sc 0.093 0.258 0.525
Al 0.792 0.950 0.219
Al 0.465 0.114 0.020
Al 0.967 0.652 0.826
Al 0.354 0.535 0.777
Al 0.591 0.729 0.047
Al 0.188 0.853 0.061
Al 0.725 0.411 0.776
Al 0.100 0.278 0.828
Al 0.316 0.466 0.058
Al 0.946 0.555 0.236
Al 0.478 0.205 0.625
Al 0.837 0.035 0.811
Al 0.098 0.160 0.228
Al 0.733 0.341 0.056
Al 0.225 0.914 0.793
Al 0.599 0.798 0.772
Hg 0.436 0.875 0.418
Hg 0.392 0.548 0.379
O 0.505 0.291 0.121
O 0.742 0.895 0.395
O 0.775 0.800 0.904
O 0.015 0.884 0.711
O 0.612 0.920 0.127
O 0.135 0.518 0.710
O 0.172 0.673 0.927
O 0.259 0.034 0.135
O 0.370 0.659 0.128
O 0.551 0.558 0.899
O 0.381 0.253 0.460
O 0.420 0.915 0.918
O 0.780 0.646 0.693
O 0.908 0.419 0.914
O 0.993 0.789 0.183
O 0.975 0.506 0.418
O 0.298 0.322 0.920
O 0.525 0.407 0.678
O 0.128 0.397 0.180
O 0.910 0.257 0.704
O 0.682 0.191 0.912
O 0.747 0.538 0.147
O 0.076 0.070 0.409
O 0.060 0.031 0.916
O 0.258 0.150 0.704
O 0.875 0.163 0.168
O 0.387 0.775 0.696
O 0.651 0.025 0.684
Y has 5 O at 2.12–2.46 Å; Sc has 5 O at 1.99–2.16 Å; Al has 4 to 6 O at 1.71–2.11 Å; Hg has 2 O at 2.18–2.69 Å.

The relaxation of S6 on the coarser k-mesh, printed by the script:
step   energy/eV  volume/Å³  force/(eV/Å)  pressure/GPa  cycles
   1   -550.3503    512.659        0.2769         0.922       8
   2  -550.37236    513.124        0.1319         0.403      15
   3   -550.3742    513.864        0.0969        -0.264      12
   4  -550.37499    514.169        0.0912        -0.207      14
   5  -550.37918    513.373        0.0566         0.163      12
   6  -550.38051    513.657        0.0099        -0.012      12

VASP's OSZICAR for S6, on the final 3×3×3 k-mesh:
       N       E                     dE             d eps       ncg     rms          rms(c)
DAV:   1    -0.550518866695E+03   -0.55052E+03   -0.10502E+01  7864   0.165E+01    0.601E+00
DAV:   2    -0.550407317613E+03    0.11155E+00   -0.68940E-01 10024   0.532E+00    0.539E+00
DAV:   3    -0.550392834957E+03    0.14483E-01   -0.11520E-01 10008   0.172E+00    0.291E+00
DAV:   4    -0.550392003947E+03    0.83101E-03   -0.23673E-02  9848   0.962E-01    0.682E-01
DAV:   5    -0.550390803662E+03    0.12003E-02   -0.78292E-03  9576   0.505E-01    0.280E-01
DAV:   6    -0.550390775189E+03    0.28473E-04   -0.13088E-03  8576   0.216E-01    0.147E-01
DAV:   7    -0.550390727769E+03    0.47420E-04   -0.25130E-04  9040   0.944E-02    0.527E-02
DAV:   8    -0.550390722675E+03    0.50939E-05   -0.25837E-05  5256   0.433E-02
   1 F= -.55039072E+03 E0= -.55039072E+03  d E =-.186259E-30

S7, as DFT relaxed it:
P1; a 7.280, b 7.379, c 9.732, α 81.0, β 83.6, γ 81.8
Y 0.430 0.050 0.326
Sc 0.076 0.322 0.531
Al 0.815 0.969 0.061
Al 0.436 0.108 0.017
Al 0.953 0.644 0.821
Al 0.341 0.523 0.793
Al 0.565 0.726 0.032
Al 0.183 0.848 0.069
Al 0.715 0.403 0.791
Al 0.086 0.261 0.837
Al 0.289 0.463 0.067
Al 0.905 0.577 0.241
Al 0.468 0.199 0.631
Al 0.815 0.016 0.782
Al 0.038 0.177 0.232
Al 0.697 0.355 0.069
Al 0.227 0.897 0.795
Al 0.613 0.788 0.618
Hg 0.114 0.774 0.489
Hg 0.423 0.592 0.379
O 0.468 0.279 0.140
O 0.598 0.827 0.439
O 0.780 0.808 0.923
O 0.016 0.865 0.715
O 0.582 0.922 0.131
O 0.133 0.482 0.719
O 0.169 0.659 0.922
O 0.229 0.038 0.155
O 0.344 0.656 0.139
O 0.538 0.522 0.932
O 0.401 0.274 0.462
O 0.386 0.911 0.935
O 0.776 0.624 0.703
O 0.888 0.413 0.922
O 0.966 0.796 0.164
O 0.915 0.501 0.419
O 0.281 0.305 0.932
O 0.522 0.386 0.698
O 0.082 0.409 0.174
O 0.898 0.239 0.711
O 0.671 0.159 0.923
O 0.704 0.548 0.160
O 0.097 0.122 0.405
O 0.036 0.024 0.934
O 0.252 0.130 0.710
O 0.829 0.158 0.165
O 0.390 0.746 0.700
O 0.643 0.010 0.663
Y has 6 O at 2.14–2.47 Å; Sc has 3 O at 1.93–2.12 Å; Al has 4 to 6 O at 1.73–2.08 Å; Hg has 4 O at 2.38–2.85 Å.

The relaxation of S7 on the coarser k-mesh, printed by the script:
step   energy/eV  volume/Å³  force/(eV/Å)  pressure/GPa  cycles
   1  -550.42005    508.069        0.1989         0.994       8
   2   -550.4495    507.664        0.1477         0.324      15
   3  -550.45395    509.259        0.0561        -0.177      11
   4   -550.4558     508.82        0.0153        -0.028      12

VASP's OSZICAR for S7, on the final 3×3×3 k-mesh:
       N       E                     dE             d eps       ncg     rms          rms(c)
DAV:   1    -0.550587773292E+03   -0.55059E+03   -0.10473E+01  7760   0.162E+01    0.597E+00
DAV:   2    -0.550477052780E+03    0.11072E+00   -0.65077E-01  9984   0.503E+00    0.524E+00
DAV:   3    -0.550464155027E+03    0.12898E-01   -0.11934E-01  9824   0.173E+00    0.277E+00
DAV:   4    -0.550463224844E+03    0.93018E-03   -0.17347E-02  9920   0.879E-01    0.515E-01
DAV:   5    -0.550462844146E+03    0.38070E-03   -0.36547E-03  9432   0.363E-01    0.182E-01
DAV:   6    -0.550462816059E+03    0.28087E-04   -0.56611E-04  8384   0.150E-01    0.121E-01
DAV:   7    -0.550462797421E+03    0.18639E-04   -0.10904E-04  7528   0.587E-02    0.402E-02
DAV:   8    -0.550462791823E+03    0.55977E-05   -0.13182E-05  4448   0.386E-02
   1 F= -.55046279E+03 E0= -.55046279E+03  d E =-.276811E-24

S8, as DFT relaxed it:
P1; a 7.338, b 7.367, c 9.583, α 80.8, β 83.6, γ 81.7
Y 0.692 0.892 0.491
Sc 0.168 0.146 0.462
Al 0.889 0.429 0.713
Al 0.911 0.573 0.973
Al 0.382 0.034 0.184
Al 0.508 0.638 0.242
Al 0.233 0.275 0.892
Al 0.156 0.840 0.953
Al 0.629 0.283 0.223
Al 0.757 0.899 0.173
Al 0.534 0.673 0.964
Al 0.404 0.957 0.740
Al 0.872 0.486 0.409
Al 0.994 0.163 0.185
Al 0.861 0.985 0.750
Al 0.664 0.289 0.939
Al 0.118 0.775 0.227
Al 0.244 0.419 0.190
Hg 0.165 0.717 0.570
Hg 0.455 0.502 0.636
O 0.715 0.534 0.864
O 0.018 0.357 0.553
O 0.217 0.228 0.080
O 0.163 0.982 0.297
O 0.058 0.448 0.834
O 0.543 0.852 0.294
O 0.348 0.838 0.086
O 0.968 0.801 0.861
O 0.363 0.740 0.843
O 0.482 0.475 0.100
O 0.751 0.583 0.576
O 0.105 0.610 0.077
O 0.395 0.222 0.293
O 0.602 0.102 0.080
O 0.211 0.063 0.837
O 0.385 0.004 0.559
O 0.708 0.715 0.075
O 0.659 0.454 0.335
O 0.642 0.933 0.732
O 0.784 0.085 0.295
O 0.833 0.332 0.077
O 0.461 0.309 0.843
O 0.962 0.974 0.571
O 0.988 0.952 0.093
O 0.899 0.723 0.322
O 0.824 0.207 0.799
O 0.276 0.591 0.305
O 0.032 0.338 0.296
Y has 7 O at 2.27–2.46 Å; Sc has 6 O at 2.01–2.26 Å; Al has 4 to 6 O at 1.73–2.11 Å; Hg has 1 or 2 O at 2.23–2.32 Å.

The relaxation of S8 on the coarser k-mesh, printed by the script:
step   energy/eV  volume/Å³  force/(eV/Å)  pressure/GPa  cycles
   1  -550.37585    502.998        0.2757         0.927       9
   2  -550.40247    503.966        0.0307        -0.005      12

VASP's OSZICAR for S8, on the final 3×3×3 k-mesh:
       N       E                     dE             d eps       ncg     rms          rms(c)
DAV:   1    -0.550531075809E+03   -0.55053E+03   -0.10415E+01  7840   0.164E+01    0.591E+00
DAV:   2    -0.550428631199E+03    0.10244E+00   -0.64974E-01  9936   0.487E+00    0.530E+00
DAV:   3    -0.550414467594E+03    0.14164E-01   -0.12488E-01 10000   0.171E+00    0.266E+00
DAV:   4    -0.550414743834E+03   -0.27624E-03   -0.32207E-02  9800   0.106E+00    0.849E-01
DAV:   5    -0.550413025215E+03    0.17186E-02   -0.80092E-03  9728   0.464E-01    0.219E-01
DAV:   6    -0.550413026966E+03   -0.17516E-05   -0.10568E-03  7952   0.162E-01    0.143E-01
DAV:   7    -0.550413019343E+03    0.76236E-05   -0.12483E-04  7904   0.862E-02
   1 F= -.55041302E+03 E0= -.55041302E+03  d E =-.832200E-66

S9, as DFT relaxed it:
P1; a 7.274, b 7.371, c 9.703, α 80.9, β 83.8, γ 81.5
Y 0.076 0.347 0.521
Sc 0.431 0.064 0.318
Al 0.821 0.971 0.060
Al 0.442 0.107 0.018
Al 0.959 0.648 0.816
Al 0.348 0.524 0.794
Al 0.570 0.729 0.028
Al 0.191 0.846 0.067
Al 0.720 0.407 0.787
Al 0.092 0.262 0.837
Al 0.296 0.464 0.069
Al 0.905 0.578 0.231
Al 0.477 0.198 0.624
Al 0.824 0.016 0.781
Al 0.050 0.174 0.230
Al 0.703 0.350 0.062
Al 0.233 0.900 0.791
Al 0.615 0.795 0.613
Hg 0.154 0.763 0.469
Hg 0.499 0.572 0.375
O 0.475 0.278 0.143
O 0.570 0.857 0.437
O 0.784 0.811 0.920
O 0.024 0.867 0.713
O 0.589 0.923 0.133
O 0.139 0.484 0.720
O 0.175 0.660 0.924
O 0.241 0.036 0.153
O 0.354 0.657 0.140
O 0.542 0.522 0.927
O 0.425 0.266 0.450
O 0.393 0.912 0.932
O 0.782 0.626 0.693
O 0.893 0.417 0.918
O 0.973 0.795 0.162
O 0.848 0.495 0.405
O 0.286 0.306 0.934
O 0.525 0.386 0.695
O 0.094 0.409 0.184
O 0.901 0.241 0.711
O 0.677 0.162 0.925
O 0.711 0.550 0.146
O 0.128 0.111 0.399
O 0.043 0.026 0.933
O 0.260 0.134 0.706
O 0.841 0.160 0.162
O 0.396 0.746 0.698
O 0.651 0.011 0.663
Y has 6 O at 2.16–2.56 Å; Sc has 6 O at 1.98–2.33 Å; Al has 4 to 6 O at 1.73–2.12 Å; Hg has 4 or 5 O at 2.38–2.96 Å.

The relaxation of S9 on the coarser k-mesh, printed by the script:
step   energy/eV  volume/Å³  force/(eV/Å)  pressure/GPa  cycles
   1  -550.42569    504.943        0.2072         0.968       8
   2  -550.42287    504.447        0.3115         0.431      12
   3  -550.44463    507.427        0.1167        -0.588      12
   4  -550.45415     506.26        0.0217         0.012      11

VASP's OSZICAR for S9, on the final 3×3×3 k-mesh:
       N       E                     dE             d eps       ncg     rms          rms(c)
DAV:   1    -0.550569079781E+03   -0.55057E+03   -0.10470E+01  7832   0.163E+01    0.594E+00
DAV:   2    -0.550470614797E+03    0.98465E-01   -0.62957E-01  9984   0.479E+00    0.523E+00
DAV:   3    -0.550458092208E+03    0.12523E-01   -0.11839E-01  9800   0.172E+00    0.266E+00
DAV:   4    -0.550457151979E+03    0.94023E-03   -0.18413E-02  9832   0.901E-01    0.536E-01
DAV:   5    -0.550456814269E+03    0.33771E-03   -0.33608E-03  9624   0.332E-01    0.166E-01
DAV:   6    -0.550456792426E+03    0.21843E-04   -0.42138E-04  8176   0.132E-01    0.106E-01
DAV:   7    -0.550456770298E+03    0.22128E-04   -0.68857E-05  6456   0.512E-02    0.382E-02
DAV:   8    -0.550456769932E+03    0.36589E-06   -0.12198E-05  4216   0.351E-02
   1 F= -.55045677E+03 E0= -.55045677E+03  d E =-.220513E-26

S10, as DFT relaxed it:
P1; a 7.235, b 7.480, c 9.700, α 78.7, β 89.4, γ 82.2
Y 0.880 0.131 0.503
Sc 0.737 0.337 0.071
Al 0.822 0.931 0.244
Al 0.452 0.124 0.016
Al 0.946 0.664 0.816
Al 0.326 0.546 0.762
Al 0.588 0.751 0.054
Al 0.186 0.860 0.052
Al 0.693 0.410 0.779
Al 0.081 0.286 0.801
Al 0.306 0.484 0.043
Al 0.957 0.560 0.240
Al 0.456 0.207 0.610
Al 0.815 0.035 0.817
Al 0.912 0.636 0.539
Al 0.137 0.177 0.232
Al 0.203 0.933 0.774
Al 0.575 0.797 0.769
Hg 0.351 0.849 0.411
Hg 0.497 0.530 0.382
O 0.480 0.299 0.121
O 0.851 0.854 0.428
O 0.761 0.799 0.904
O 0.980 0.899 0.702
O 0.624 0.936 0.139
O 0.095 0.544 0.681
O 0.158 0.683 0.913
O 0.255 0.045 0.124
O 0.371 0.670 0.120
O 0.533 0.560 0.888
O 0.572 0.242 0.446
O 0.411 0.925 0.916
O 0.748 0.644 0.681
O 0.901 0.428 0.897
O 0.005 0.788 0.178
O 0.929 0.483 0.421
O 0.276 0.338 0.903
O 0.488 0.409 0.673
O 0.122 0.414 0.166
O 0.867 0.260 0.699
O 0.663 0.189 0.912
O 0.741 0.561 0.156
O 0.172 0.102 0.411
O 0.048 0.039 0.906
O 0.237 0.162 0.684
O 0.890 0.153 0.225
O 0.358 0.784 0.687
O 0.627 0.021 0.686
Y has 8 O at 2.29–2.68 Å; Sc has 5 O at 1.96–2.17 Å; Al has 4 to 6 O at 1.72–2.14 Å; Hg has 1 O at 2.12–2.15 Å.

The relaxation of S10 on the coarser k-mesh, printed by the script:
step   energy/eV  volume/Å³  force/(eV/Å)  pressure/GPa  cycles
   1  -550.27191    509.028        0.2458         0.898      10
   2  -550.29267    510.017        0.0275        -0.021      13

VASP's OSZICAR for S10, on the final 3×3×3 k-mesh:
       N       E                     dE             d eps       ncg     rms          rms(c)
DAV:   1    -0.550424763065E+03   -0.55042E+03   -0.10233E+01  8208   0.167E+01    0.594E+00
DAV:   2    -0.550315724049E+03    0.10904E+00   -0.68912E-01  9968   0.514E+00    0.534E+00
DAV:   3    -0.550300964810E+03    0.14759E-01   -0.12503E-01 10200   0.180E+00    0.277E+00
DAV:   4    -0.550300852592E+03    0.11222E-03   -0.35482E-02  9824   0.115E+00    0.865E-01
DAV:   5    -0.550298393836E+03    0.24588E-02   -0.99444E-03  9416   0.530E-01    0.270E-01
DAV:   6    -0.550298491940E+03   -0.98104E-04   -0.17353E-03  8976   0.233E-01    0.188E-01
DAV:   7    -0.550298428749E+03    0.63191E-04   -0.26224E-04  9384   0.115E-01    0.282E-02
DAV:   8    -0.550298420124E+03    0.86255E-05   -0.29377E-05  5360   0.450E-02
   1 F= -.55029842E+03 E0= -.55029842E+03  d E =-.198718E-95

S11, as DFT relaxed it:
P1; a 7.274, b 7.370, c 9.699, α 81.0, β 83.7, γ 81.5
Y 0.069 0.347 0.517
Sc 0.423 0.063 0.314
Al 0.813 0.970 0.057
Al 0.434 0.106 0.015
Al 0.952 0.647 0.812
Al 0.341 0.522 0.790
Al 0.562 0.728 0.025
Al 0.184 0.845 0.064
Al 0.712 0.406 0.783
Al 0.085 0.261 0.833
Al 0.288 0.463 0.065
Al 0.897 0.577 0.228
Al 0.470 0.197 0.620
Al 0.817 0.015 0.777
Al 0.042 0.173 0.227
Al 0.696 0.349 0.058
Al 0.226 0.899 0.787
Al 0.608 0.794 0.610
Hg 0.145 0.763 0.466
Hg 0.488 0.573 0.371
O 0.534 0.521 0.924
O 0.563 0.856 0.433
O 0.777 0.809 0.916
O 0.017 0.866 0.709
O 0.582 0.922 0.130
O 0.132 0.483 0.716
O 0.086 0.408 0.180
O 0.233 0.035 0.150
O 0.347 0.656 0.137
O 0.168 0.659 0.921
O 0.417 0.266 0.446
O 0.386 0.910 0.929
O 0.775 0.624 0.690
O 0.886 0.415 0.915
O 0.965 0.794 0.159
O 0.841 0.493 0.403
O 0.278 0.305 0.930
O 0.518 0.385 0.691
O 0.467 0.277 0.139
O 0.894 0.240 0.708
O 0.670 0.161 0.922
O 0.703 0.549 0.143
O 0.120 0.110 0.396
O 0.036 0.024 0.930
O 0.253 0.133 0.703
O 0.834 0.159 0.159
O 0.389 0.745 0.695
O 0.644 0.009 0.659
Y has 6 O at 2.16–2.56 Å; Sc has 6 O at 1.99–2.32 Å; Al has 4 to 6 O at 1.73–2.12 Å; Hg has 4 or 5 O at 2.38–2.97 Å.

The relaxation of S11 on the coarser k-mesh, printed by the script:
step   energy/eV  volume/Å³  force/(eV/Å)  pressure/GPa  cycles
   1  -550.38272    505.707        0.1968             1       8
   2  -550.41569    505.232        0.1709           0.6      14
   3  -550.43728    505.238        0.1379         0.188      14
   4  -550.44205    505.335        0.2624        -0.141      12
   5  -550.44518     506.98        0.1075        -0.346      12
   6  -550.45241    505.849        0.0767         0.063      12
   7  -550.45388    505.969        0.0355         0.023      11

VASP's OSZICAR for S11, on the final 3×3×3 k-mesh:
       N       E                     dE             d eps       ncg     rms          rms(c)
DAV:   1    -0.550569536745E+03   -0.55057E+03   -0.10470E+01  7848   0.163E+01    0.594E+00
DAV:   2    -0.550470356223E+03    0.99181E-01   -0.63008E-01  9968   0.479E+00    0.521E+00
DAV:   3    -0.550457963722E+03    0.12393E-01   -0.11911E-01  9752   0.173E+00    0.263E+00
DAV:   4    -0.550457010595E+03    0.95313E-03   -0.18540E-02  9976   0.907E-01    0.539E-01
DAV:   5    -0.550456702671E+03    0.30792E-03   -0.32297E-03  9512   0.322E-01    0.165E-01
DAV:   6    -0.550456680204E+03    0.22467E-04   -0.41042E-04  8240   0.132E-01    0.107E-01
DAV:   7    -0.550456659858E+03    0.20347E-04   -0.67696E-05  6448   0.509E-02    0.381E-02
DAV:   8    -0.550456659474E+03    0.38406E-06   -0.11781E-05  4200   0.340E-02
   1 F= -.55045666E+03 E0= -.55045666E+03  d E =-.364146E-56

S12, as DFT relaxed it:
P1; a 5.855, b 9.756, c 9.920, α 99.7, β 107.0, γ 90.1
Y 0.934 0.931 0.347
Sc 0.837 0.826 0.650
Al 0.979 0.550 0.429
Al 0.472 0.536 0.425
Al 0.179 0.611 0.827
Al 0.556 0.085 0.599
Al 0.677 0.621 0.841
Al 0.134 0.117 0.744
Al 0.448 0.833 0.382
Al 0.821 0.357 0.112
Al 0.312 0.348 0.103
Al 0.200 0.263 0.379
Al 0.702 0.264 0.382
Al 0.076 0.623 0.129
Al 0.582 0.614 0.135
Al 0.922 0.337 0.838
Al 0.440 0.338 0.838
Al 0.328 0.825 0.640
Hg 0.629 0.050 0.967
Hg 0.395 0.890 0.061
O 0.899 0.681 0.777
O 0.849 0.183 0.690
O 0.396 0.691 0.767
O 0.154 0.431 0.780
O 0.626 0.776 0.263
O 0.608 0.281 0.200
O 0.163 0.793 0.246
O 0.115 0.277 0.197
O 0.293 0.946 0.497
O 0.707 0.954 0.490
O 0.029 0.442 0.025
O 0.733 0.245 0.934
O 0.503 0.711 0.510
O 0.236 0.447 0.459
O 0.885 0.541 0.240
O 0.960 0.171 0.398
O 0.275 0.665 0.018
O 0.224 0.230 0.917
O 0.605 0.939 0.727
O 0.653 0.439 0.784
O 0.771 0.671 0.028
O 0.363 0.187 0.689
O 0.522 0.440 0.026
O 0.146 0.938 0.734
O 0.041 0.721 0.522
O 0.747 0.451 0.460
O 0.478 0.191 0.436
O 0.379 0.538 0.239
Y has 5 O at 2.18–2.30 Å; Sc has 6 O at 1.99–2.21 Å; Al has 4 to 6 O at 1.73–2.08 Å; Hg has 2 O at 2.10–2.51 Å.

The relaxation of S12 on the coarser k-mesh, printed by the script:
step   energy/eV  volume/Å³  force/(eV/Å)  pressure/GPa  cycles
   1   -550.1287    533.747        0.3075         0.889      11
   2  -550.15741    533.668        0.1223         0.202      14
   3  -550.16018    533.812        0.0435        -0.097      11
   4  -550.16094    533.357        0.0173        -0.014      11

VASP's OSZICAR for S12, on the final 4×3×3 k-mesh:
       N       E                     dE             d eps       ncg     rms          rms(c)
DAV:   1    -0.550294141354E+03   -0.55029E+03   -0.10193E+01 10592   0.161E+01    0.595E+00
DAV:   2    -0.550175833871E+03    0.11831E+00   -0.65806E-01 13552   0.501E+00    0.537E+00
DAV:   3    -0.550164313023E+03    0.11521E-01   -0.13163E-01 13608   0.155E+00    0.302E+00
DAV:   4    -0.550165818431E+03   -0.15054E-02   -0.42546E-02 13384   0.133E+00    0.894E-01
DAV:   5    -0.550161667951E+03    0.41505E-02   -0.12236E-02 13200   0.595E-01    0.263E-01
DAV:   6    -0.550161727143E+03   -0.59192E-04   -0.24010E-03 13000   0.233E-01    0.205E-01
DAV:   7    -0.550161638903E+03    0.88240E-04   -0.19022E-04 11768   0.107E-01    0.514E-02
DAV:   8    -0.550161611662E+03    0.27242E-04   -0.26780E-05  6592   0.434E-02    0.164E-02
DAV:   9    -0.550161605138E+03    0.65241E-05   -0.42444E-05  6592   0.264E-02
   1 F= -.55016161E+03 E0= -.55016161E+03  d E =-.129724E-20

S14, as DFT relaxed it:
P1; a 7.351, b 7.356, c 9.532, α 80.5, β 83.3, γ 81.8
Y 0.691 0.889 0.487
Sc 0.170 0.149 0.463
Al 0.885 0.427 0.714
Al 0.911 0.570 0.975
Al 0.383 0.035 0.183
Al 0.512 0.641 0.229
Al 0.228 0.276 0.890
Al 0.155 0.836 0.954
Al 0.630 0.285 0.221
Al 0.758 0.903 0.170
Al 0.547 0.704 0.942
Al 0.396 0.962 0.745
Al 0.871 0.484 0.408
Al 0.996 0.164 0.185
Al 0.847 0.984 0.762
Al 0.649 0.302 0.939
Al 0.118 0.775 0.230
Al 0.249 0.421 0.186
Hg 0.150 0.722 0.579
Hg 0.450 0.514 0.630
O 0.716 0.537 0.861
O 0.017 0.357 0.554
O 0.218 0.229 0.079
O 0.164 0.982 0.300
O 0.055 0.448 0.833
O 0.544 0.852 0.292
O 0.353 0.843 0.080
O 0.966 0.798 0.863
O 0.351 0.738 0.840
O 0.487 0.475 0.090
O 0.747 0.581 0.576
O 0.104 0.610 0.078
O 0.396 0.223 0.293
O 0.602 0.106 0.079
O 0.200 0.065 0.837
O 0.401 0.021 0.562
O 0.710 0.717 0.075
O 0.659 0.457 0.332
O 0.625 0.910 0.785
O 0.784 0.085 0.295
O 0.836 0.335 0.078
O 0.455 0.309 0.835
O 0.938 0.978 0.579
O 0.991 0.952 0.095
O 0.900 0.723 0.324
O 0.812 0.210 0.801
O 0.282 0.592 0.301
O 0.035 0.337 0.297
Y has 6 O at 2.24–2.41 Å; Sc has 6 O at 2.02–2.33 Å; Al has 4 to 6 O at 1.72–2.11 Å; Hg has 1 or 2 O at 2.26–2.29 Å.

The relaxation of S14 on the coarser k-mesh, printed by the script:
step   energy/eV  volume/Å³  force/(eV/Å)  pressure/GPa  cycles
   1  -550.32237    499.484        0.2643         0.953       8
   2  -550.34825    500.626        0.0406         0.005      12
   3  -550.34844     500.87        0.0306        -0.038      12

VASP's OSZICAR for S14, on the final 3×3×3 k-mesh:
       N       E                     dE             d eps       ncg     rms          rms(c)
DAV:   1    -0.550476247571E+03   -0.55048E+03   -0.10424E+01  7776   0.163E+01    0.589E+00
DAV:   2    -0.550373673631E+03    0.10257E+00   -0.64657E-01  9968   0.483E+00    0.532E+00
DAV:   3    -0.550359270193E+03    0.14403E-01   -0.11771E-01  9896   0.165E+00    0.276E+00
DAV:   4    -0.550359704095E+03   -0.43390E-03   -0.28504E-02  9824   0.102E+00    0.814E-01
DAV:   5    -0.550358152607E+03    0.15515E-02   -0.75650E-03  9856   0.454E-01    0.216E-01
DAV:   6    -0.550358148578E+03    0.40286E-05   -0.93885E-04  7832   0.153E-01    0.136E-01
DAV:   7    -0.550358151714E+03   -0.31362E-05   -0.11967E-04  7776   0.881E-02
   1 F= -.55035815E+03 E0= -.55035815E+03  d E =-.891851E-11

S19, as DFT relaxed it:
P1; a 7.285, b 7.386, c 9.453, α 81.6, β 85.7, γ 82.9
Y 0.695 0.895 0.499
Sc 0.166 0.145 0.472
Al 0.867 0.427 0.711
Al 0.910 0.558 0.981
Al 0.378 0.032 0.194
Al 0.505 0.647 0.205
Al 0.199 0.262 0.895
Al 0.159 0.832 0.960
Al 0.625 0.282 0.221
Al 0.755 0.900 0.177
Al 0.591 0.733 0.894
Al 0.409 0.025 0.757
Al 0.875 0.491 0.408
Al 0.990 0.161 0.191
Al 0.890 0.996 0.766
Al 0.628 0.294 0.940
Al 0.120 0.775 0.235
Al 0.246 0.414 0.190
Hg 0.172 0.706 0.632
Hg 0.445 0.493 0.538
O 0.704 0.525 0.855
O 0.004 0.351 0.559
O 0.207 0.223 0.083
O 0.160 0.984 0.309
O 0.047 0.448 0.833
O 0.546 0.846 0.294
O 0.104 0.604 0.080
O 0.152 0.063 0.828
O 0.365 0.784 0.842
O 0.479 0.455 0.090
O 0.749 0.592 0.571
O 0.968 0.783 0.864
O 0.396 0.221 0.300
O 0.594 0.100 0.084
O 0.328 0.844 0.099
O 0.405 0.047 0.571
O 0.700 0.721 0.064
O 0.656 0.462 0.329
O 0.655 0.919 0.761
O 0.783 0.088 0.302
O 0.830 0.334 0.079
O 0.433 0.239 0.835
O 0.968 0.969 0.585
O 0.981 0.950 0.096
O 0.902 0.724 0.322
O 0.795 0.214 0.801
O 0.288 0.589 0.301
O 0.036 0.339 0.300
Y has 7 O at 2.24–2.54 Å; Sc has 6 O at 2.04–2.31 Å; Al has 4 to 6 O at 1.72–2.13 Å; Hg has 3 or 4 O at 2.30–2.69 Å.

The relaxation of S19 on the coarser k-mesh, printed by the script:
step   energy/eV  volume/Å³  force/(eV/Å)  pressure/GPa  cycles
   1  -550.34525    497.342        0.2424         0.963       8
   2  -550.36925    497.783        0.0869         0.146      14
   3  -550.37147    498.768        0.0407        -0.114      11
   4  -550.37271    498.619        0.0221        -0.024      12

VASP's OSZICAR for S19, on the final 3×3×3 k-mesh:
       N       E                     dE             d eps       ncg     rms          rms(c)
DAV:   1    -0.550507463667E+03   -0.55051E+03   -0.10517E+01  7904   0.162E+01    0.586E+00
DAV:   2    -0.550399250205E+03    0.10821E+00   -0.63236E-01  9952   0.475E+00    0.525E+00
DAV:   3    -0.550385693042E+03    0.13557E-01   -0.12650E-01  9944   0.167E+00    0.269E+00
DAV:   4    -0.550386317701E+03   -0.62466E-03   -0.31359E-02  9864   0.109E+00    0.798E-01
DAV:   5    -0.550384726191E+03    0.15915E-02   -0.74411E-03  9688   0.444E-01    0.197E-01
DAV:   6    -0.550384700483E+03    0.25708E-04   -0.87203E-04  8192   0.141E-01    0.144E-01
DAV:   7    -0.550384725774E+03   -0.25292E-04   -0.93079E-05  7376   0.762E-02    0.210E-02
DAV:   8    -0.550384722479E+03    0.32955E-05   -0.13658E-05  4200   0.276E-02
   1 F= -.55038472E+03 E0= -.55038472E+03  d E =-.309329E-23

S26, as DFT relaxed it:
P1; a 7.253, b 7.322, c 9.660, α 86.0, β 78.6, γ 81.3
Y 0.047 0.412 0.522
Sc 0.520 0.123 0.299
Al 0.814 0.990 0.047
Al 0.429 0.126 0.016
Al 0.979 0.639 0.815
Al 0.377 0.505 0.778
Al 0.560 0.745 0.025
Al 0.178 0.874 0.061
Al 0.737 0.391 0.785
Al 0.113 0.252 0.825
Al 0.273 0.489 0.064
Al 0.864 0.635 0.241
Al 0.513 0.151 0.597
Al 0.849 0.006 0.772
Al 0.011 0.215 0.232
Al 0.690 0.379 0.057
Al 0.271 0.880 0.780
Al 0.672 0.766 0.579
Hg 0.141 0.901 0.454
Hg 0.394 0.613 0.384
O 0.450 0.317 0.137
O 0.563 0.959 0.459
O 0.792 0.812 0.917
O 0.060 0.846 0.710
O 0.572 0.952 0.130
O 0.169 0.467 0.712
O 0.946 0.836 0.159
O 0.401 0.916 0.929
O 0.327 0.689 0.134
O 0.553 0.529 0.921
O 0.402 0.304 0.452
O 0.184 0.666 0.916
O 0.824 0.594 0.686
O 0.902 0.420 0.919
O 0.211 0.074 0.150
O 0.812 0.630 0.426
O 0.288 0.315 0.928
O 0.566 0.345 0.685
O 0.056 0.450 0.195
O 0.936 0.224 0.707
O 0.683 0.167 0.924
O 0.683 0.582 0.156
O 0.994 0.179 0.413
O 0.044 0.035 0.932
O 0.297 0.104 0.704
O 0.796 0.194 0.172
O 0.445 0.713 0.680
O 0.698 0.977 0.659
Y has 6 O at 2.19–2.54 Å; Sc has 5 O at 1.93–2.25 Å; Al has 4 to 6 O at 1.73–2.13 Å; Hg has 2 or 3 O at 2.20–2.71 Å.

The relaxation of S26 on the coarser k-mesh, printed by the script:
step   energy/eV  volume/Å³  force/(eV/Å)  pressure/GPa  cycles
   1  -550.33064    494.938        0.2807         0.985       9
   2  -550.35685    496.514        0.0405         0.002      11
   3  -550.35731    496.616        0.0261        -0.007      13

VASP's OSZICAR for S26, on the final 4×3×3 k-mesh:
       N       E                     dE             d eps       ncg     rms          rms(c)
DAV:   1    -0.550473114287E+03   -0.55047E+03   -0.10459E+01 10600   0.162E+01    0.585E+00
DAV:   2    -0.550376810904E+03    0.96303E-01   -0.63615E-01 13584   0.470E+00    0.528E+00
DAV:   3    -0.550363521032E+03    0.13290E-01   -0.11329E-01 13360   0.159E+00    0.279E+00
DAV:   4    -0.550363583004E+03   -0.61972E-04   -0.21595E-02 13448   0.986E-01    0.719E-01
DAV:   5    -0.550362785305E+03    0.79770E-03   -0.46696E-03 13064   0.385E-01    0.171E-01
DAV:   6    -0.550362771844E+03    0.13461E-04   -0.63746E-04 10664   0.131E-01    0.114E-01
DAV:   7    -0.550362768724E+03    0.31203E-05   -0.85184E-05  9568   0.711E-02
   1 F= -.55036277E+03 E0= -.55036277E+03  d E =-.214711E-36

S52, as DFT relaxed it:
Cm; a 18.695, b 5.732, c 9.991, α 90.0, β 101.9, γ 90.0
Y 2a 0.067 0.000 0.083
Sc 2a 0.422 0.000 0.470
Al 2a 0.012 0.000 0.453
Al 2a 0.316 0.500 0.391
Al 2a 0.439 0.000 0.917
Al 2a 0.286 0.000 0.233
Al 2a 0.358 0.500 0.902
Al 2a 0.034 0.500 0.190
Al 2a 0.167 0.000 0.632
Al 2a 0.181 0.500 0.674
Al 4b 0.035 0.246 0.734
Al 4b 0.173 0.240 0.379
Al 4b 0.312 0.245 0.668
Al 4b 0.408 0.256 0.183
Hg 2a 0.234 0.000 0.927
Hg 2a 0.173 0.500 0.025
O 4b 0.346 0.243 0.318
O 4b 0.384 0.241 0.830
O 2a 0.340 0.500 0.573
O 4b 0.096 0.732 0.245
O 4b 0.127 0.745 0.718
O 4b 0.478 0.788 0.063
O 2a 0.225 0.000 0.349
O 2a 0.260 0.000 0.744
O 2a 0.464 0.000 0.290
O 4b 0.490 0.736 0.557
O 2a 0.108 0.000 0.464
O 2a 0.032 0.000 0.837
O 2a 0.220 0.500 0.338
O 2a 0.272 0.500 0.776
O 2a 0.350 0.000 0.108
O 2a 0.346 0.000 0.585
O 2a 0.201 0.000 0.103
O 4b 0.210 0.729 0.560
O 2a 0.360 0.500 0.077
O 2a 0.461 0.500 0.285
O 2a 0.009 0.500 0.811
Y has 6 O at 2.22–2.48 Å; Sc has 6 O at 1.99–2.32 Å; Al has 4 to 6 O at 1.74–2.05 Å; Hg has 2 or 10 O at 1.98–3.44 Å.

The relaxation of S52 on the coarser k-mesh, printed by the script:
step   energy/eV  volume/Å³  force/(eV/Å)  pressure/GPa  cycles
   1  -549.94724    522.456        0.3025         0.766      10
   2  -549.96091      523.9        0.0331         -0.03      11

VASP's OSZICAR for S52, on the final 4×3×3 k-mesh:
       N       E                     dE             d eps       ncg     rms          rms(c)
DAV:   1    -0.550096946997E+03   -0.55010E+03   -0.10103E+01 10808   0.162E+01    0.603E+00
DAV:   2    -0.549976982612E+03    0.11996E+00   -0.66887E-01 13624   0.503E+00    0.536E+00
DAV:   3    -0.549964165659E+03    0.12817E-01   -0.12338E-01 13472   0.171E+00    0.276E+00
DAV:   4    -0.549964546249E+03   -0.38059E-03   -0.35914E-02 13128   0.112E+00    0.825E-01
DAV:   5    -0.549962374411E+03    0.21718E-02   -0.89888E-03 13496   0.509E-01    0.243E-01
DAV:   6    -0.549962412541E+03   -0.38130E-04   -0.13065E-03 12704   0.194E-01    0.176E-01
DAV:   7    -0.549962352242E+03    0.60299E-04   -0.14896E-04 11016   0.895E-02    0.479E-02
DAV:   8    -0.549962331378E+03    0.20864E-04   -0.53680E-05  8584   0.540E-02    0.151E-02
DAV:   9    -0.549962326374E+03    0.50047E-05   -0.17778E-05  5456   0.282E-02
   1 F= -.54996233E+03 E0= -.54996233E+03  d E =-.304012E-68

S513, as DFT relaxed it:
P1; a 6.035, b 8.291, c 9.872, α 106.1, β 96.6, γ 98.5
Y 0.525 0.997 0.844
Sc 0.929 0.998 0.608
Al 0.823 0.365 0.842
Al 0.642 0.628 0.658
Al 0.354 0.497 0.874
Al 0.110 0.495 0.627
Al 0.224 0.227 0.990
Al 0.352 0.226 0.626
Al 0.236 0.765 0.512
Al 0.111 0.768 0.875
Al 0.324 0.365 0.342
Al 0.137 0.628 0.157
Al 0.860 0.501 0.377
Al 0.602 0.494 0.122
Al 0.735 0.229 0.483
Al 0.839 0.229 0.128
Al 0.722 0.765 0.010
Al 0.616 0.762 0.367
Hg 0.049 0.996 0.298
Hg 0.417 0.996 0.182
O 0.661 0.508 0.939
O 0.050 0.507 0.809
O 0.803 0.484 0.560
O 0.413 0.481 0.687
O 0.299 0.258 0.815
O 0.043 0.250 0.572
O 0.175 0.733 0.687
O 0.414 0.734 0.925
O 0.907 0.223 0.935
O 0.728 0.996 0.429
O 0.558 0.779 0.572
O 0.796 0.773 0.820
O 0.208 0.997 0.921
O 0.667 0.210 0.681
O 0.168 0.509 0.449
O 0.558 0.511 0.316
O 0.293 0.485 0.052
O 0.904 0.489 0.189
O 0.800 0.266 0.317
O 0.545 0.260 0.058
O 0.660 0.729 0.181
O 0.915 0.742 0.448
O 0.435 0.250 0.455
O 0.154 0.255 0.174
O 0.024 0.741 0.045
O 0.304 0.740 0.328
O 0.252 0.996 0.587
O 0.726 0.997 0.064
Y has 4 O at 2.14–2.56 Å; Sc has 4 O at 1.99–2.25 Å; Al has 4 or 6 O at 1.77–2.08 Å; Hg has 2 or 8 O at 2.31–2.86 Å.

The relaxation of S513 on the coarser k-mesh, printed by the script:
step   energy/eV  volume/Å³  force/(eV/Å)  pressure/GPa  cycles
   1  -549.67177    460.756        0.2895         1.173       9
   2  -549.63541    462.922        0.5939         0.094      13
   3   -549.5144    467.535         0.695        -1.815      15
   4  -549.69968    463.594        0.0583        -0.224      13
   5  -549.70115    463.081         0.027        -0.003      11

VASP's OSZICAR for S513, on the final 4×3×3 k-mesh:
       N       E                     dE             d eps       ncg     rms          rms(c)
DAV:   1    -0.549862824239E+03   -0.54986E+03   -0.10564E+01 10744   0.160E+01    0.594E+00
DAV:   2    -0.549718648098E+03    0.14418E+00   -0.66173E-01 13808   0.505E+00    0.535E+00
DAV:   3    -0.549704542425E+03    0.14106E-01   -0.99300E-02 13208   0.157E+00    0.290E+00
DAV:   4    -0.549705756025E+03   -0.12136E-02   -0.19878E-02 13480   0.903E-01    0.766E-01
DAV:   5    -0.549705321387E+03    0.43464E-03   -0.55492E-03 13384   0.378E-01    0.222E-01
DAV:   6    -0.549705176554E+03    0.14483E-03   -0.67469E-04 12592   0.135E-01    0.137E-01
DAV:   7    -0.549705226533E+03   -0.49978E-04   -0.69845E-05  8856   0.743E-02    0.407E-02
DAV:   8    -0.549705207473E+03    0.19060E-04   -0.21578E-05  6064   0.333E-02    0.142E-02
DAV:   9    -0.549705207698E+03   -0.22463E-06   -0.89092E-06  5376   0.284E-02
   1 F= -.54970521E+03 E0= -.54970521E+03  d E =-.328876E-94

Al4HgO7, as DFT relaxed it:
C2/c; a 12.674, b 8.926, c 5.442, α 90.0, β 105.7, γ 90.0
Al 8f 0.341 0.583 0.189
Al 8f 0.877 0.439 0.257
Hg 4e 0.000 0.790 0.250
O 4e 0.000 0.523 0.250
O 8f 0.385 0.561 0.912
O 8f 0.880 0.252 0.348
O 8f 0.804 0.447 0.925
Al has 4 O at 1.73–1.80 Å; Hg has 5 O at 2.32–2.38 Å.

The relaxation of Al4HgO7 on the coarser k-mesh, printed by the script:
step   energy/eV  volume/Å³  force/(eV/Å)  pressure/GPa  cycles
   1  -298.67579    299.572        0.0587        -1.416      11
   2  -298.69493    296.351         0.015        -0.001      13

VASP's OSZICAR for Al4HgO7, on the final 5×3×3 k-mesh:
       N       E                     dE             d eps       ncg     rms          rms(c)
DAV:   1    -0.298721523936E+03   -0.29872E+03   -0.52497E+00  4536   0.164E+01    0.500E+00
DAV:   2    -0.298701811982E+03    0.19712E-01   -0.16146E-01  5376   0.270E+00    0.400E+00
DAV:   3    -0.298700235506E+03    0.15765E-02   -0.56077E-02  5200   0.140E+00    0.753E-01
DAV:   4    -0.298697677727E+03    0.25578E-02   -0.13479E-02  5096   0.873E-01    0.446E-01
DAV:   5    -0.298697371336E+03    0.30639E-03   -0.43028E-04  5064   0.163E-01    0.139E-01
DAV:   6    -0.298697293791E+03    0.77545E-04   -0.13463E-04  5192   0.711E-02    0.512E-02
DAV:   7    -0.298697242317E+03    0.51474E-04   -0.10381E-05  2480   0.470E-02    0.290E-02
DAV:   8    -0.298697286527E+03   -0.44210E-04   -0.38804E-06  2456   0.157E-02    0.140E-02
DAV:   9    -0.298697272866E+03    0.13662E-04   -0.13663E-06  2432   0.126E-02    0.484E-03
DAV:  10    -0.298697279176E+03   -0.63106E-05   -0.45456E-07  2384   0.510E-03
   1 F= -.29869728E+03 E0= -.29869728E+03  d E =-.202099E-21

Y2HgO4, as DFT relaxed it:
C2/m; a 13.521, b 3.594, c 10.040, α 90.0, β 122.6, γ 90.0
Y 4i 0.881 0.500 0.039
Y 4i 0.339 0.500 0.699
Hg 4i 0.113 0.000 0.661
O 4i 0.266 0.500 0.886
O 4i 0.201 0.000 0.554
O 4i 0.965 0.000 0.219
O 4i 0.417 0.000 0.847
Y has 7 O at 2.20–2.55 Å; Hg has 2 O at 1.99 Å.

The relaxation of Y2HgO4 on the coarser k-mesh, printed by the script:
step   energy/eV  volume/Å³  force/(eV/Å)  pressure/GPa  cycles
   1  -265.07644    208.141        0.1417        -1.517       8
   2  -265.09123    205.506        0.0183         0.076      12

VASP's OSZICAR for Y2HgO4, on the final 7×4×3 k-mesh:
       N       E                     dE             d eps       ncg     rms          rms(c)
DAV:   1    -0.265139528585E+03   -0.26514E+03   -0.30411E+00  9304   0.141E+01    0.233E+00
DAV:   2    -0.265092844647E+03    0.46684E-01   -0.26017E-01 11560   0.380E+00    0.109E+00
DAV:   3    -0.265091942670E+03    0.90198E-03   -0.29914E-02 10688   0.103E+00    0.820E-01
DAV:   4    -0.265092229011E+03   -0.28634E-03   -0.74077E-03 11760   0.671E-01    0.219E-01
DAV:   5    -0.265091790938E+03    0.43807E-03   -0.19403E-03 10704   0.285E-01    0.742E-02
DAV:   6    -0.265091820615E+03   -0.29677E-04   -0.27671E-04 10616   0.965E-02    0.384E-02
DAV:   7    -0.265091822728E+03   -0.21132E-05   -0.29494E-05  9624   0.342E-02
   1 F= -.26509182E+03 E0= -.26509182E+03  d E =-.451847E-39

YAlO3, as DFT relaxed it:
Pnma; a 5.309, b 7.361, c 5.171, α 90.0, β 90.0, γ 90.0
Y 4c 0.948 0.750 0.512
Al 4a 0.500 0.000 0.500
O 8d 0.293 0.456 0.207
O 4c 0.479 0.250 0.583
Y has 8 O at 2.25–2.57 Å; Al has 6 O at 1.89–1.91 Å.

The relaxation of YAlO3 on the coarser k-mesh, printed by the script:
step   energy/eV  volume/Å³  force/(eV/Å)  pressure/GPa  cycles
   1  -250.46569    203.748        0.0522        -1.564       9
   2  -250.47602    202.092        0.0054         0.024      11

VASP's OSZICAR for YAlO3, on the final 5×5×3 k-mesh:
       N       E                     dE             d eps       ncg     rms          rms(c)
DAV:   1    -0.250529245319E+03   -0.25053E+03   -0.42729E+00  4160   0.142E+01    0.345E+00
DAV:   2    -0.250479752028E+03    0.49493E-01   -0.22477E-01  5040   0.325E+00    0.250E+00
DAV:   3    -0.250476873203E+03    0.28788E-02   -0.39818E-02  5096   0.941E-01    0.132E+00
DAV:   4    -0.250477778064E+03   -0.90486E-03   -0.14000E-02  4928   0.892E-01    0.460E-01
DAV:   5    -0.250477107324E+03    0.67074E-03   -0.41978E-03  5016   0.361E-01    0.888E-02
DAV:   6    -0.250477041882E+03    0.65441E-04   -0.21996E-04  4296   0.853E-02    0.509E-02
DAV:   7    -0.250477077290E+03   -0.35408E-04   -0.17535E-05  3456   0.234E-02    0.523E-03
DAV:   8    -0.250477076397E+03    0.89333E-06   -0.18973E-06  2328   0.105E-02
   1 F= -.25047708E+03 E0= -.25047708E+03  d E =-.149453E-33

YSc3O6, as DFT relaxed it:
P21/m; a 8.619, b 3.175, c 8.771, α 90.0, β 108.0, γ 90.0
Y 2e 0.057 0.250 0.695
Sc 2e 0.452 0.250 0.831
Sc 2e 0.677 0.250 0.509
Sc 2e 0.168 0.250 0.091
O 2e 0.466 0.250 0.602
O 2e 0.924 0.250 0.092
O 2e 0.397 0.250 0.058
O 2e 0.722 0.250 0.270
O 2e 0.119 0.250 0.456
O 2e 0.795 0.250 0.757
Y has 8 O at 2.31–2.48 Å; Sc has 6 or 7 O at 2.03–2.32 Å.

The relaxation of YSc3O6 on the coarser k-mesh, printed by the script:
step   energy/eV  volume/Å³  force/(eV/Å)  pressure/GPa  cycles
   1  -268.62984    230.711        0.1006        -1.728      10
   2  -268.64693    228.276        0.0127         0.042      13

VASP's OSZICAR for YSc3O6, on the final 7×3×3 k-mesh:
       N       E                     dE             d eps       ncg     rms          rms(c)
DAV:   1    -0.268898637768E+03   -0.26890E+03   -0.58380E+00  7264   0.169E+01    0.373E+00
DAV:   2    -0.268644992687E+03    0.25365E+00   -0.85844E-01  7848   0.106E+01    0.121E+00
DAV:   3    -0.268652010326E+03   -0.70176E-02   -0.22069E-01  8288   0.283E+00    0.942E-01
DAV:   4    -0.268648246864E+03    0.37635E-02   -0.34018E-02  8208   0.150E+00    0.356E-01
DAV:   5    -0.268648081068E+03    0.16580E-03   -0.41964E-03  7888   0.588E-01    0.124E-01
DAV:   6    -0.268648109972E+03   -0.28903E-04   -0.90509E-04  8368   0.290E-01    0.608E-02
DAV:   7    -0.268648152311E+03   -0.42339E-04   -0.23631E-04  8080   0.107E-01    0.480E-02
DAV:   8    -0.268648135144E+03    0.17168E-04   -0.99725E-05  6800   0.809E-02    0.110E-02
DAV:   9    -0.268648136722E+03   -0.15789E-05   -0.80633E-06  3920   0.360E-02
   1 F= -.26864814E+03 E0= -.26864814E+03  d E =-.109150E-30

YScO3, as DFT relaxed it:
Pnma; a 5.706, b 7.879, c 5.410, α 90.0, β 90.0, γ 90.0
Y 4c 0.936 0.750 0.981
Sc 4b 0.000 0.000 0.500
O 4c 0.944 0.250 0.629
O 8d 0.806 0.433 0.190
Y has 6 O at 2.22–2.54 Å; Sc has 6 O at 2.07–2.11 Å.

The relaxation of YScO3 on the coarser k-mesh, printed by the script:
step   energy/eV  volume/Å³  force/(eV/Å)  pressure/GPa  cycles
   1  -282.20571    244.996        0.0487         -1.19      12
   2  -282.21642    243.054        0.0045         0.155      13
   3  -282.21644    243.271        0.0014        -0.116      15
   4  -282.21655    243.179        0.0014        -0.014      17

VASP's OSZICAR for YScO3, on the final 4×4×3 k-mesh:
       N       E                     dE             d eps       ncg     rms          rms(c)
DAV:   1    -0.282392157538E+03   -0.28239E+03   -0.51329E+00  6712   0.163E+01    0.316E+00
DAV:   2    -0.282217527380E+03    0.17463E+00   -0.66779E-01  6984   0.862E+00    0.101E+00
DAV:   3    -0.282221602604E+03   -0.40752E-02   -0.17395E-01  7336   0.231E+00    0.103E+00
DAV:   4    -0.282219507631E+03    0.20950E-02   -0.19828E-02  7408   0.118E+00    0.518E-01
DAV:   5    -0.282219485951E+03    0.21680E-04   -0.34121E-03  7208   0.458E-01    0.171E-01
DAV:   6    -0.282219507149E+03   -0.21198E-04   -0.72908E-04  7712   0.222E-01    0.768E-02
DAV:   7    -0.282219548338E+03   -0.41189E-04   -0.16519E-04  7304   0.931E-02    0.365E-02
DAV:   8    -0.282219527087E+03    0.21252E-04   -0.14941E-04  6152   0.824E-02    0.162E-02
DAV:   9    -0.282219527617E+03   -0.52986E-06   -0.64284E-06  3456   0.380E-02
   1 F= -.28221953E+03 E0= -.28221953E+03  d E =-.405811E-41

Y4Al2O9, as DFT relaxed it:
P21/c; a 7.353, b 10.449, c 11.109, α 90.0, β 108.5, γ 90.0
Y 4e 0.837 0.620 0.915
Y 4e 0.340 0.628 0.939
Y 4e 0.024 0.596 0.307
Y 4e 0.525 0.611 0.286
Al 4e 0.655 0.677 0.614
Al 4e 0.217 0.679 0.627
O 4e 0.563 0.507 0.891
O 4e 0.078 0.493 0.893
O 4e 0.696 0.518 0.660
O 4e 0.637 0.732 0.462
O 4e 0.210 0.516 0.651
O 4e 0.434 0.738 0.617
O 4e 0.074 0.736 0.481
O 4e 0.790 0.763 0.747
O 4e 0.231 0.761 0.769
Y has 6 or 7 O at 2.20–2.58 Å; Al has 4 O at 1.73–1.76 Å.

The relaxation of Y4Al2O9 on the coarser k-mesh, printed by the script:
step   energy/eV  volume/Å³  force/(eV/Å)  pressure/GPa  cycles
   1  -806.86838    817.317        0.0856        -1.266      10
   2   -806.9092    809.431        0.0192         0.013      10

VASP's OSZICAR for Y4Al2O9, on the final 4×3×2 k-mesh:
       N       E                     dE             d eps       ncg     rms          rms(c)
DAV:   1    -0.806912254561E+03   -0.80691E+03   -0.12767E+01  8460   0.157E+01    0.553E+00
DAV:   2    -0.806924534483E+03   -0.12280E-01   -0.49056E-01 10710   0.206E+00    0.431E+00
DAV:   3    -0.806924883853E+03   -0.34937E-03   -0.16208E-01 10740   0.114E+00    0.143E+00
DAV:   4    -0.806914462458E+03    0.10421E-01   -0.50360E-02 10005   0.769E-01    0.519E-01
DAV:   5    -0.806914384632E+03    0.77826E-04   -0.59788E-03 10875   0.250E-01    0.194E-01
DAV:   6    -0.806914216663E+03    0.16797E-03   -0.90992E-04 10275   0.123E-01    0.105E-01
DAV:   7    -0.806914168417E+03    0.48246E-04   -0.13296E-04  9270   0.387E-02    0.399E-02
DAV:   8    -0.806914169279E+03   -0.86232E-06   -0.14841E-05  4830   0.314E-02
   1 F= -.80691417E+03 E0= -.80691417E+03  d E =-.510363E-17
